# Thermal conductivity of the lattice: Sr3V5F26, polymorph S4

The nominal charges in Sr3V5F26 are Sr +2, V +4 and F -1.

Thermal conductivity of the lattice of polymorph S4, from three-phonon and isotope scattering in the learned potential (phono3py, relaxation times, with the terms between branches)
| T (K) | Mean over directions (W/(m K)) | Share from coherence between branches |
| --- | --- | --- |
| 100 | 0.536 | 44% |
| 200 | 0.568 | 71% |
| 300 | 0.626 | 81% |
| 600 | 0.727 | 90% |
| 900 | 0.780 | 94% |

At 300 K, in W/(m K)
| Mean | Error bar | Along a | Along b | Along c | Mean with 30 nm grains |
| --- | --- | --- | --- | --- | --- |
| 0.63 | ±0.05 | 0.572 | 0.707 | 0.608 | 0.619 |

Sources of the error bar of S4, added in quadrature
| Source | Arithmetic | Change (W/(m K)) |
| --- | --- | --- |
| Mesh, carried on to an endless one | (0.626 − 0.608)/(∛(160/60) − 1) | 0.047 |
| Range of the constants | 0.610 − 0.608 | 0.002 |

Diffusivity κ/C and effusivity √(κC) of S4, from the mean conductivity and the harmonic heat capacity
| T (K) | κ (W/(m K)) | C (MJ/(m³ K)) | Diffusivity (mm²/s) | Effusivity (W √s/(m² K)) |
| --- | --- | --- | --- | --- |
| 100 | 0.536 | 1.24 | 0.432 | 820 |
| 300 | 0.626 | 2.40 | 0.261 | 1230 |
| 600 | 0.727 | 2.78 | 0.262 | 1420 |

The modes of S4 at 300 K, with medians weighted by the heat carried as particles
| Median frequency (THz) | Speed (km/s) | Lifetime (ps) | Mean free path (nm) |
| --- | --- | --- | --- |
| 1.6 | 1.05 | 0.65 | 0.60 |

Anharmonicity of S4
| T (K) | Width ÷ frequency, capped at 100%, mean by heat capacity | Heat capacity in overdamped modes | Anharmonic share of the rms force |
| --- | --- | --- | --- |
| 100 | 3.4% | 0.0% | 22% |
| 300 | 8.1% | 0.0% | 37% |
| 600 | 15.1% | 0.4% | 55% |

Limits and warnings
The bar is the mean's alone, and covers the mesh and the range of the third-order constants, but those constants weren't tested against DFT for S4. It doesn't cover the harmonic supercell's size, four-phonon scattering, the shift of frequencies with temperature or defects, which may matter more.
In S4 the modes' widths at 300 K average 8% of their frequencies, counting none as over 100%, and modes wider than their frequency hold 0.0% of the heat capacity. The theory takes the widths to be small, so the value is far rougher than its bar.
The potential has no spins, so magnetic order, its heat capacity and its coupling to the lattice are left out.
In S4 55% of the rms force at 600 K isn't harmonic, so its values at that temperature and above are rough.
For Sr in S4 40% of the rms force isn't harmonic at 300 K, so that element's motion is rough from there.
No separate long-range electric term is added to the phonons, so the splitting of longitudinal from transverse optical modes is missing at Γ and rough near it.
The values are for a perfect crystal, and assume that the phase survives at each temperature.

Wall time and hardware
The test of anharmonicity, the third-order constants and phono3py's three runs, in the learned potential, for S4 (34 atoms in the cell): 947 s on one H100 and 20 CPU cores, both shared with up to five other calculations.


Relaxed in the learned potential, S4 has the same structure as S33 and S42, with no atom over 0.01 Å from its counterpart. So
  these values are that one structure's, and can't tell those polymorphs apart.

The terms between branches here have Lorentzian lines, which overstate the pairs of modes that lie far apart in frequency. A rough
  test took the modes as damped oscillators instead, with 16 wave vectors, a small supercell and the widths found before. At 300 K
  it lowers the mean conductivity of S4 by 10%, or 12% in the worst direction. So the values with Lorentzians are probably too
  high by about that much, which their bars don't cover.

